# Local structure and the atoms' vibrations: PoGeO3, polymorph S2

The nominal charges in PoGeO3 are Po +2, Ge +4 and O -2.

Local structure and the atoms' vibrations of polymorph S2: near contacts, from PET-MAD's harmonic phonons
| Pair | Contacts in the primitive cell | Mean length (Å) | Static variance (Å²) | Thermal σ² at 20 K (Å²) | At 300 K | Range of lengths (Å) | Range of σ² at 300 K |
| --- | --- | --- | --- | --- | --- | --- | --- |
| Ge–O | 24 | 1.753 | 0.0004 | 0.0018 | 0.0020 | 1.706 to 1.792 | 0.0018 to 0.0023 |
| Po–O | 14 | 2.232 | 0.0164 | 0.0029 | 0.0060 | 2.048 to 2.439 | 0.0025 to 0.0096 |

The atoms' vibrations in S2, where β is the reduced partition function ratio for a nominal isotope one unit heavier than the element's mean mass
| Element | Kinetic energy at 300 K (meV) | Mean force constant (N/m) | 1000 ln β per mass unit at 300 K | At 600 K |
| --- | --- | --- | --- | --- |
| O | 54.65 | 237 | 36.13 | 10.15 |
| Ge | 47.30 | 554 | 4.47 | 1.22 |
| Po | 39.86 | 185 | not calculated | not calculated |

Limits and warnings
The motion is harmonic, so the peaks are symmetric. These values have no error bar of their own. In a shaken cell the potential's harmonic forces are 0.97 times r²SCAN+rVV10's, and σ² goes as the inverse square root of that ratio when cold and as its inverse when hot.
As relaxed in the potential, S2 has only the symmetry P1 within the tolerance used, so tensors' entries that DFT's P-1 forbids, and small differences between its equal sites, shouldn't be trusted. This potential isn't exactly invariant under rotation, so that need not be a real distortion.
For O in S2 41% of the rms force isn't harmonic at 600 K, so that element's motion is rough from there.
No separate long-range electric term is added to the phonons, so the splitting of longitudinal from transverse optical modes is missing at Γ and rough near it.
No neutron scattering length is tabulated for Po in pymatgen, so no G(r) is given for neutrons.

Potential
The potential here is PET-MAD (pet-mad-s v1.6.0), an open one that learned r²SCAN and covers these elements. It has no spin–orbit coupling, and no bar covers that. Po is given a mass of 208.98, and the heat and damage of radioactive decay are left out.

Wall time and hardware
The phonons and the pair distributions, in PET-MAD, for S2 (30 atoms in the cell): 342 s on 60 CPU cores, of which the potential used 32.
